# A search under pressure: LuTa3SeBr22

DFT here is VASP in r²SCAN+rVV10.

S1 at 5 GPa, as DFT relaxed it:
P1; a 6.155, b 6.763, c 17.295, α 99.9, β 100.1, γ 90.4
Lu 0.620 0.777 0.188
Ta 0.343 0.660 0.628
Ta 0.441 0.069 0.829
Ta 0.712 0.170 0.383
Se 0.064 0.558 0.075
Br 0.675 0.054 0.954
Br 0.864 0.809 0.333
Br 0.649 0.844 0.595
Br 0.584 0.707 0.774
Br 0.045 0.525 0.685
Br 0.008 0.302 0.325
Br 0.838 0.557 0.949
Br 0.940 0.939 0.133
Br 0.498 0.340 0.597
Br 0.947 0.165 0.509
Br 0.740 0.204 0.773
Br 0.381 0.759 0.038
Br 0.105 0.672 0.504
Br 0.470 0.138 0.237
Br 0.219 0.243 0.042
Br 0.405 0.983 0.414
Br 0.290 0.391 0.861
Br 0.287 0.602 0.232
Br 0.131 0.887 0.861
Br 0.203 0.022 0.684
Br 0.757 0.406 0.134
Br 0.554 0.490 0.414
Lu has 6 Br at 2.64–2.74 Å; Ta has 6 Br at 2.39–2.68 Å; Se has 6 Br at 2.37–2.78 Å.

VASP's OSZICAR for S1 at 5 GPa, and the stress from its OUTCAR, to which the script adds a correction for the finite basis (the Pulay stress):
       N       E                     dE             d eps       ncg     rms          rms(c)
DAV:   1    -0.517346395673E+03   -0.51735E+03   -0.61765E+00  6496   0.114E+01    0.689E+01
DAV:   2    -0.517187998805E+03    0.15840E+00   -0.45525E-01  8272   0.475E+00    0.415E+01
DAV:   3    -0.517284989856E+03   -0.96991E-01   -0.17227E-01  6456   0.194E+00    0.506E+00
DAV:   4    -0.517185783552E+03    0.99206E-01   -0.65719E-02  6704   0.131E+00    0.924E-01
DAV:   5    -0.517191727679E+03   -0.59441E-02   -0.27996E-02  7600   0.551E-01    0.652E-01
DAV:   6    -0.517191805761E+03   -0.78082E-04   -0.24725E-03  7008   0.133E-01    0.119E-01
DAV:   7    -0.517191787732E+03    0.18029E-04   -0.21088E-04  8224   0.680E-02    0.572E-02
DAV:   8    -0.517191796272E+03   -0.85403E-05   -0.49739E-05  6752   0.325E-02    0.160E-02
DAV:   9    -0.517191805039E+03   -0.87663E-05   -0.40031E-06  3784   0.191E-02    0.188E-02
DAV:  10    -0.517191810260E+03   -0.52211E-05   -0.44060E-06  3528   0.803E-03
   1 F= -.51719181E+03 E0= -.51719181E+03  d E =-.220200E-20
  in kB      49.66501    49.77761    49.87602    -0.03058     0.04437    -0.05103
  external pressure =       49.77 kB  Pullay stress =        0.00 kB

S29 at 5 GPa, as DFT relaxed it:
P1; a 6.133, b 6.690, c 17.271, α 83.5, β 80.7, γ 88.9
Lu 0.535 0.709 0.787
Ta 0.290 0.702 0.368
Ta 0.384 0.079 0.168
Ta 0.695 0.147 0.623
Se 0.995 0.529 0.926
Br 0.269 0.042 0.045
Br 0.870 0.832 0.593
Br 0.948 0.895 0.398
Br 0.191 0.722 0.224
Br 0.642 0.553 0.314
Br 0.330 0.953 0.674
Br 0.094 0.549 0.051
Br 0.195 0.889 0.872
Br 0.104 0.385 0.399
Br 0.579 0.227 0.495
Br 0.029 0.222 0.224
Br 0.643 0.733 0.947
Br 0.399 0.734 0.494
Br 0.762 0.070 0.768
Br 0.816 0.212 0.958
Br 0.030 0.339 0.593
Br 0.565 0.396 0.135
Br 0.943 0.549 0.768
Br 0.724 0.884 0.137
Br 0.482 0.055 0.314
Br 0.369 0.359 0.871
Br 0.480 0.461 0.668
Lu has 7 Br at 2.69–2.96 Å; Ta has 6 Br at 2.38–2.69 Å; Se has 6 Br at 2.36–2.78 Å.

VASP's OSZICAR for S29 at 5 GPa, and the stress from its OUTCAR, to which the script adds a correction for the finite basis (the Pulay stress):
       N       E                     dE             d eps       ncg     rms          rms(c)
DAV:   1    -0.517148885462E+03   -0.51715E+03   -0.62220E+00  6632   0.122E+01    0.691E+01
DAV:   2    -0.516988373160E+03    0.16051E+00   -0.47750E-01  8232   0.471E+00    0.413E+01
DAV:   3    -0.517085756306E+03   -0.97383E-01   -0.19214E-01  6368   0.195E+00    0.537E+00
DAV:   4    -0.516985568982E+03    0.10019E+00   -0.70775E-02  6728   0.137E+00    0.104E+00
DAV:   5    -0.516991149639E+03   -0.55807E-02   -0.28393E-02  7920   0.650E-01    0.754E-01
DAV:   6    -0.516991299108E+03   -0.14947E-03   -0.33472E-03  7056   0.158E-01    0.144E-01
DAV:   7    -0.516991269121E+03    0.29987E-04   -0.26137E-04  8520   0.915E-02    0.708E-02
DAV:   8    -0.516991278161E+03   -0.90402E-05   -0.34262E-05  6104   0.465E-02    0.374E-02
DAV:   9    -0.516991286895E+03   -0.87335E-05   -0.19572E-05  4544   0.149E-02    0.120E-02
DAV:  10    -0.516991288621E+03   -0.17259E-05   -0.39064E-06  3536   0.907E-03
   1 F= -.51699129E+03 E0= -.51699129E+03  d E =-.381591E-12
  in kB      48.67532    48.62666    49.60312    -0.23141     0.01224     0.38879
  external pressure =       48.97 kB  Pullay stress =        0.00 kB

S9 at 5 GPa, as DFT relaxed it:
C2; a 6.104, b 39.584, c 6.154, α 90.0, β 108.9, γ 90.0
Lu 2b 0.500 0.319 0.500
Ta 2b 0.000 0.098 0.500
Ta 2b 0.500 0.498 0.500
Ta 2b 0.500 0.221 0.500
Se 2a 0.500 0.374 0.000
Br 4c 0.237 0.459 0.247
Br 4c 0.767 0.321 0.236
Br 4c 0.742 0.137 0.241
Br 4c 0.242 0.004 0.254
Br 4c 0.249 0.048 0.746
Br 4c 0.761 0.270 0.755
Br 4c 0.762 0.370 0.749
Br 4c 0.750 0.415 0.246
Br 4c 0.245 0.092 0.257
Br 4c 0.743 0.228 0.256
Br 4c 0.757 0.181 0.756
Lu has 6 Br at 2.65–2.73 Å; Ta has 6 Br at 2.40–2.68 Å; Se has 6 Br at 2.38–2.77 Å.

VASP's OSZICAR for S9 at 5 GPa, and the stress from its OUTCAR, to which the script adds a correction for the finite basis (the Pulay stress):
       N       E                     dE             d eps       ncg     rms          rms(c)
DAV:   1    -0.517242020723E+03   -0.51724E+03   -0.61907E+00  5496   0.110E+01    0.689E+01
DAV:   2    -0.517093366835E+03    0.14865E+00   -0.44054E-01  6880   0.413E+00    0.416E+01
DAV:   3    -0.517183919892E+03   -0.90553E-01   -0.16088E-01  5720   0.196E+00    0.493E+00
DAV:   4    -0.517091984715E+03    0.91935E-01   -0.60164E-02  5720   0.125E+00    0.976E-01
DAV:   5    -0.517097524761E+03   -0.55400E-02   -0.26359E-02  6208   0.495E-01    0.650E-01
DAV:   6    -0.517097555083E+03   -0.30322E-04   -0.20955E-03  6080   0.125E-01    0.130E-01
DAV:   7    -0.517097534662E+03    0.20421E-04   -0.19453E-04  6744   0.578E-02    0.626E-02
DAV:   8    -0.517097541291E+03   -0.66290E-05   -0.36947E-05  5248   0.364E-02
   1 F= -.51709754E+03 E0= -.51709754E+03  d E =-.136012E-33
  in kB      49.60503    49.29567    49.35814     0.00000     0.00000     0.00826
  external pressure =       49.42 kB  Pullay stress =        0.00 kB

LuBr3 at 5 GPa, as DFT relaxed it:
Cmcm; a 3.751, b 11.856, c 8.735, α 90.0, β 90.0, γ 90.0
Lu 4c 0.500 0.244 0.750
Br 4c 0.000 0.077 0.750
Br 8f 0.500 0.141 0.435
Lu has 8 Br at 2.73–3.01 Å.

VASP's OSZICAR for LuBr3 at 5 GPa, and the stress from its OUTCAR, to which the script adds a correction for the finite basis (the Pulay stress):
       N       E                     dE             d eps       ncg     rms          rms(c)
DAV:   1    -0.168807293482E+03   -0.16881E+03   -0.20581E+00  5076   0.143E+01    0.120E+00
DAV:   2    -0.168785397412E+03    0.21896E-01   -0.19734E-01  5448   0.619E+00    0.447E-01
DAV:   3    -0.168786196163E+03   -0.79875E-03   -0.42288E-02  5272   0.165E+00    0.191E-01
DAV:   4    -0.168787687167E+03   -0.14910E-02   -0.58428E-03  5416   0.641E-01    0.104E-01
DAV:   5    -0.168788457134E+03   -0.76997E-03   -0.93807E-04  5220   0.271E-01    0.261E-02
DAV:   6    -0.168788417946E+03    0.39188E-04   -0.15334E-04  5264   0.160E-01    0.128E-02
DAV:   7    -0.168788481714E+03   -0.63768E-04   -0.29036E-05  3972   0.301E-02    0.295E-03
DAV:   8    -0.168788488461E+03   -0.67471E-05   -0.11440E-06  2160   0.109E-02    0.121E-03
DAV:   9    -0.168788498009E+03   -0.95476E-05   -0.94685E-07  2152   0.534E-03    0.116E-03
DAV:  10    -0.168788497936E+03    0.72439E-07   -0.15427E-07  2112   0.520E-03
   1 F= -.16878850E+03 E0= -.16878850E+03  d E =-.132864E-25
  in kB      48.97921    49.00845    49.11658     0.00000     0.00000     0.00000
  external pressure =       49.03 kB  Pullay stress =        0.00 kB

TaSeBr9 at 5 GPa, as DFT relaxed it:
R3m; a 10.535, b 10.535, c 17.592, α 90.0, β 90.0, γ 120.0
Ta 3a 0.333 0.667 0.516
Ta 3a 0.333 0.667 0.015
Se 3a 0.333 0.667 0.808
Se 3a 0.333 0.667 0.309
Br 9b 0.447 0.553 0.246
Br 9b 0.559 0.780 0.086
Br 9b 0.444 0.887 0.923
Br 9b 0.223 0.777 0.422
Br 9b 0.113 0.227 0.919
Br 9b 0.552 0.105 0.412
Ta has 6 Br at 2.40–2.61 Å; Se has 3 Br at 2.35–2.36 Å.

VASP's OSZICAR for TaSeBr9 at 5 GPa, and the stress from its OUTCAR, to which the script adds a correction for the finite basis (the Pulay stress):
       N       E                     dE             d eps       ncg     rms          rms(c)
DAV:   1    -0.378777610008E+03   -0.37878E+03   -0.63794E+00  1448   0.103E+01    0.594E+01
DAV:   2    -0.377847218173E+03    0.93039E+00   -0.14410E+00  1400   0.492E+00    0.317E+01
DAV:   3    -0.377949614593E+03   -0.10240E+00   -0.47340E-01  1472   0.301E+00    0.951E+00
DAV:   4    -0.377822568096E+03    0.12705E+00   -0.19299E-01  1552   0.166E+00    0.777E-01
DAV:   5    -0.377826387671E+03   -0.38196E-02   -0.43996E-02  1512   0.617E-01    0.130E+00
DAV:   6    -0.377825593648E+03    0.79402E-03   -0.87006E-03  1624   0.250E-01    0.200E-01
DAV:   7    -0.377825534292E+03    0.59356E-04   -0.11129E-03  1592   0.902E-02    0.148E-01
DAV:   8    -0.377825508136E+03    0.26156E-04   -0.18629E-04  1552   0.389E-02    0.274E-02
DAV:   9    -0.377825506977E+03    0.11591E-05   -0.27243E-05  1440   0.152E-02
   1 F= -.37782551E+03 E0= -.37782551E+03  d E =-.566812E-20
  in kB      49.78308    49.78308    49.71491     0.00000     0.00000     0.00000
  external pressure =       49.76 kB  Pullay stress =        0.00 kB

TaBr5 at 5 GPa, as DFT relaxed it:
Pnma; a 12.146, b 17.748, c 5.718, α 90.0, β 90.0, γ 90.0
Ta 8d 0.625 0.138 0.001
Br 8d 0.211 0.849 0.247
Br 8d 0.713 0.449 0.261
Br 8d 0.038 0.450 0.760
Br 4c 0.791 0.750 0.750
Br 8d 0.539 0.849 0.751
Br 4c 0.459 0.750 0.248
Ta has 6 Br at 2.40–2.65 Å.

VASP's OSZICAR for TaBr5 at 5 GPa, and the stress from its OUTCAR, to which the script adds a correction for the finite basis (the Pulay stress):
       N       E                     dE             d eps       ncg     rms          rms(c)
DAV:   1    -0.976170778928E+03   -0.97617E+03   -0.12896E+01  6036   0.107E+01    0.114E+02
DAV:   2    -0.976053041029E+03    0.11774E+00   -0.36438E-01  6784   0.155E+00    0.696E+01
DAV:   3    -0.976152491234E+03   -0.99450E-01   -0.18230E-01  6288   0.155E+00    0.604E+00
DAV:   4    -0.976052877559E+03    0.99614E-01   -0.52321E-02  6256   0.837E-01    0.160E+00
DAV:   5    -0.976058903987E+03   -0.60264E-02   -0.30241E-02  6816   0.331E-01    0.701E-01
DAV:   6    -0.976058757121E+03    0.14687E-03   -0.19961E-03  6672   0.100E-01    0.225E-01
DAV:   7    -0.976058702644E+03    0.54477E-04   -0.42419E-04  6344   0.458E-02    0.232E-01
DAV:   8    -0.976058717343E+03   -0.14699E-04   -0.82429E-05  5696   0.197E-02    0.771E-02
DAV:   9    -0.976058713617E+03    0.37262E-05   -0.92795E-06  3424   0.693E-03
   1 F= -.97605871E+03 E0= -.97605871E+03  d E =-.138682E-22
  in kB      48.50320    48.74670    49.36977     0.00000     0.00000    -0.00000
  external pressure =       48.87 kB  Pullay stress =        0.00 kB
